# A search under pressure: SiMo3H22

DFT here is VASP in r²SCAN+rVV10.

P4 at 20 GPa, as DFT relaxed it:
P1; a 4.684, b 5.824, c 5.939, α 119.3, β 103.5, γ 94.2
Si 0.985 0.813 0.942
Mo 0.588 0.583 0.511
Mo 0.637 0.476 0.964
Mo 0.529 0.013 0.056
H 0.410 0.395 0.638
H 0.627 0.941 0.295
H 0.372 0.807 0.683
H 0.443 0.770 0.398
H 0.177 0.064 0.939
H 0.736 0.276 0.383
H 0.014 0.661 0.118
H 0.542 0.168 0.701
H 0.963 0.584 0.611
H 0.241 0.384 0.864
H 0.335 0.037 0.268
H 0.206 0.465 0.275
H 0.921 0.075 0.186
H 0.141 0.976 0.516
H 0.818 0.263 0.036
H 0.339 0.692 0.952
H 0.187 0.433 0.395
H 0.304 0.304 0.956
H 0.027 0.053 0.501
H 0.833 0.304 0.764
H 0.811 0.622 0.328
H 0.792 0.887 0.642
Si has 5 H at 1.62–1.85 Å; Mo has 7 or 9 H at 1.63–1.96 Å; H–H contacts of 0.74 Å; Si–Mo contacts of 2.42–2.51 Å.

VASP's OSZICAR for P4 at 20 GPa, and the stress from its OUTCAR, to which the script adds a correction for the finite basis (the Pulay stress):
       N       E                     dE             d eps       ncg     rms          rms(c)
DAV:   1    -0.159166895086E+03   -0.15917E+03   -0.14387E+00 10316   0.903E+00    0.243E+00
DAV:   2    -0.159124012589E+03    0.42882E-01   -0.23633E-01 13196   0.533E+00    0.146E+00
DAV:   3    -0.159113132331E+03    0.10880E-01   -0.38178E-02 12420   0.256E+00    0.105E+00
DAV:   4    -0.159114692901E+03   -0.15606E-02   -0.10783E-02 11836   0.617E-01    0.347E-01
DAV:   5    -0.159114973197E+03   -0.28030E-03   -0.11721E-03 12524   0.230E-01    0.700E-02
DAV:   6    -0.159114976335E+03   -0.31381E-05   -0.10552E-04 12764   0.101E-01    0.392E-02
DAV:   7    -0.159114983293E+03   -0.69581E-05   -0.21963E-05  7420   0.406E-02
   1 F= -.15911498E+03 E0= -.15911498E+03  d E =-.883784E-11
  in kB     193.64590   193.01502   193.27606    -0.06009     0.48759    -0.03109
  external pressure =      193.31 kB  Pullay stress =        0.00 kB

S3065 at 20 GPa, as DFT relaxed it:
P1; a 2.993, b 6.716, c 7.266, α 107.6, β 90.4, γ 102.4
Si 0.666 0.378 0.111
Mo 0.281 0.622 0.357
Mo 0.626 0.345 0.545
Mo 0.236 0.539 0.917
H 0.974 0.973 0.195
H 0.932 0.927 0.795
H 0.328 0.733 0.152
H 0.873 0.784 0.356
H 0.700 0.375 0.811
H 0.237 0.518 0.659
H 0.247 0.815 0.604
H 0.322 0.334 0.323
H 0.976 0.017 0.113
H 0.555 0.156 0.330
H 0.980 0.045 0.807
H 0.509 0.811 0.608
H 0.840 0.692 0.985
H 0.052 0.186 0.467
H 0.142 0.280 0.918
H 0.796 0.610 0.523
H 0.405 0.833 0.964
H 0.533 0.079 0.559
H 0.558 0.144 0.046
H 0.418 0.873 0.341
H 0.360 0.784 0.844
H 0.455 0.147 0.668
Si has 1 H at 1.46 Å; Mo has 9 or 10 H at 1.66–1.98 Å; H–H contacts of 0.74–0.79 Å; Si–Mo contacts of 2.48–2.51 Å.

VASP's OSZICAR for S3065 at 20 GPa, and the stress from its OUTCAR, to which the script adds a correction for the finite basis (the Pulay stress):
       N       E                     dE             d eps       ncg     rms          rms(c)
DAV:   1    -0.159522117640E+03   -0.15952E+03   -0.41037E+00 13848   0.186E+01    0.583E+00
DAV:   2    -0.159551123600E+03   -0.29006E-01   -0.10410E+01 14495   0.216E+01    0.630E+00
DAV:   3    -0.158276887659E+03    0.12742E+01   -0.32781E+00 14080   0.107E+01    0.117E+00
DAV:   4    -0.158359924193E+03   -0.83037E-01   -0.21290E-01 11824   0.240E+00    0.992E-01
DAV:   5    -0.158361039908E+03   -0.11157E-02   -0.12605E-02 13504   0.732E-01    0.624E-01
DAV:   6    -0.158361811203E+03   -0.77129E-03   -0.24112E-03 13400   0.344E-01    0.188E-01
DAV:   7    -0.158361907435E+03   -0.96232E-04   -0.55362E-04 13960   0.181E-01    0.318E-02
DAV:   8    -0.158361918838E+03   -0.11403E-04   -0.68504E-05 13520   0.547E-02    0.209E-02
DAV:   9    -0.158361924985E+03   -0.61470E-05   -0.84869E-06  6256   0.203E-02
   1 F= -.15836192E+03 E0= -.15836192E+03  d E =-.197487E-11
  in kB     193.02304   193.41079   193.73901    -0.34417    -0.15607     0.18342
  external pressure =      193.39 kB  Pullay stress =        0.00 kB

S4164 at 20 GPa, as DFT relaxed it:
P1; a 4.908, b 5.889, c 5.906, α 62.9, β 67.2, γ 67.0
Si 0.039 0.407 0.106
Mo 0.576 0.529 0.969
Mo 0.490 0.064 0.000
Mo 0.573 0.528 0.459
H 0.793 0.027 0.473
H 0.727 0.807 0.257
H 0.815 0.491 0.650
H 0.876 0.273 0.950
H 0.261 0.131 0.588
H 0.191 0.740 0.506
H 0.172 0.023 0.010
H 0.857 0.091 0.736
H 0.162 0.645 0.044
H 0.358 0.280 0.721
H 0.548 0.191 0.191
H 0.166 0.594 0.532
H 0.188 0.075 0.263
H 0.419 0.710 0.675
H 0.916 0.613 0.829
H 0.408 0.738 0.184
H 0.538 0.881 0.801
H 0.960 0.348 0.423
H 0.914 0.952 0.853
H 0.458 0.370 0.333
H 0.820 0.935 0.408
H 0.293 0.039 0.523
Si has 4 H at 1.58–1.73 Å; Mo has 9 H at 1.65–1.96 Å; H–H contacts of 0.74 Å; Si–Mo contacts of 2.44 Å; Mo–Mo contacts of 2.85–2.88 Å.

VASP's OSZICAR for S4164 at 20 GPa, and the stress from its OUTCAR, to which the script adds a correction for the finite basis (the Pulay stress):
       N       E                     dE             d eps       ncg     rms          rms(c)
DAV:   1    -0.158259065535E+03   -0.15826E+03   -0.18890E+00 36564   0.136E+01    0.363E+00
DAV:   2    -0.158153083638E+03    0.10598E+00   -0.19857E+00 42300   0.117E+01    0.295E+00
DAV:   3    -0.157924482290E+03    0.22860E+00   -0.36284E-01 39652   0.550E+00    0.106E+00
DAV:   4    -0.157940610153E+03   -0.16128E-01   -0.51305E-02 36076   0.131E+00    0.584E-01
DAV:   5    -0.157941436622E+03   -0.82647E-03   -0.47838E-03 40260   0.546E-01    0.221E-01
DAV:   6    -0.157941310337E+03    0.12628E-03   -0.12808E-03 41988   0.341E-01    0.954E-02
DAV:   7    -0.157941314070E+03   -0.37325E-05   -0.20395E-04 39852   0.112E-01    0.423E-02
DAV:   8    -0.157941323522E+03   -0.94523E-05   -0.42807E-05 33468   0.386E-02    0.796E-03
DAV:   9    -0.157941323962E+03   -0.44024E-06   -0.33646E-06 18124   0.122E-02
   1 F= -.15794132E+03 E0= -.15793843E+03  d E =-.577974E-02
  in kB     192.53125   192.64741   192.62586     0.44839     0.52164    -0.24917
  external pressure =      192.60 kB  Pullay stress =        0.00 kB

Mo4H5 at 20 GPa, as DFT relaxed it:
P-3m1; a 2.897, b 2.897, c 9.406, α 90.0, β 90.0, γ 120.0
Mo 2d 0.333 0.667 0.625
Mo 2d 0.333 0.667 0.142
H 1b 0.000 0.000 0.500
H 2c 0.000 0.000 0.745
H 2d 0.333 0.667 0.941
Mo has 6 or 7 H at 1.85–2.05 Å; Mo–Mo contacts of 2.75–2.90 Å.

VASP's OSZICAR for Mo4H5 at 20 GPa, and the stress from its OUTCAR, to which the script adds a correction for the finite basis (the Pulay stress):
       N       E                     dE             d eps       ncg     rms          rms(c)
DAV:   1    -0.123658295711E+03   -0.12366E+03   -0.12790E+00 10656   0.121E+01    0.228E+00
DAV:   2    -0.124125837722E+03   -0.46754E+00   -0.29190E+00 12104   0.153E+01    0.422E+00
DAV:   3    -0.123464867001E+03    0.66097E+00   -0.15268E+00 12720   0.924E+00    0.564E-01
DAV:   4    -0.123527562791E+03   -0.62696E-01   -0.72219E-02 11504   0.215E+00    0.262E-01
DAV:   5    -0.123527265089E+03    0.29770E-03   -0.31947E-03 11888   0.507E-01    0.207E-01
DAV:   6    -0.123527432145E+03   -0.16706E-03   -0.18029E-04 11320   0.112E-01    0.143E-01
DAV:   7    -0.123527529060E+03   -0.96915E-04   -0.37327E-04 11368   0.127E-01    0.230E-02
DAV:   8    -0.123527538556E+03   -0.94965E-05   -0.25586E-05  8920   0.411E-02    0.165E-02
DAV:   9    -0.123527541204E+03   -0.26473E-05   -0.45484E-06  6336   0.147E-02
   1 F= -.12352754E+03 E0= -.12352320E+03  d E =-.867320E-02
  in kB     190.63845   190.63845   192.06521     0.00000    -0.00000     0.00000
  external pressure =      191.11 kB  Pullay stress =        0.00 kB

Si2Mo at 20 GPa, as DFT relaxed it:
I4/mmm; a 3.111, b 3.111, c 7.645, α 90.0, β 90.0, γ 90.0
Si 4e 0.000 0.000 0.666
Mo 2a 0.000 0.000 0.000
Si has 10 neighbours at 2.54–2.55 Å; Mo has 14 neighbours at 2.54–3.11 Å.

VASP's OSZICAR for Si2Mo at 20 GPa, and the stress from its OUTCAR, to which the script adds a correction for the finite basis (the Pulay stress):
       N       E                     dE             d eps       ncg     rms          rms(c)
DAV:   1    -0.453472571583E+02   -0.45347E+02   -0.51304E-01 15304   0.655E+00    0.230E+00
DAV:   2    -0.453466027735E+02    0.65438E-03   -0.17210E-02 19712   0.128E+00    0.165E+00
DAV:   3    -0.453458899831E+02    0.71279E-03   -0.36185E-03 21136   0.691E-01    0.962E-02
DAV:   4    -0.453458733353E+02    0.16648E-04   -0.15154E-04 18952   0.125E-01    0.531E-02
DAV:   5    -0.453458717176E+02    0.16177E-05   -0.20713E-05 17688   0.413E-02    0.179E-02
DAV:   6    -0.453458763498E+02   -0.46322E-05   -0.27137E-06 16448   0.154E-02    0.410E-03
DAV:   7    -0.453458760121E+02    0.33765E-06   -0.40920E-07 10960   0.519E-03
   1 F= -.45345876E+02 E0= -.45345012E+02  d E =-.172789E-02
  in kB     195.72833   195.72833   199.07682     0.00000     0.00000     0.00000
  external pressure =      196.84 kB  Pullay stress =        0.00 kB

H at 20 GPa, as DFT relaxed it:
Cmce; a 3.221, b 3.178, c 3.208, α 90.0, β 90.0, γ 90.0
H 8f 0.500 0.583 0.579
H–H contacts of 0.73 Å.

VASP's OSZICAR for H at 20 GPa, and the stress from its OUTCAR, to which the script adds a correction for the finite basis (the Pulay stress):
       N       E                     dE             d eps       ncg     rms          rms(c)
DAV:   1    -0.129631676580E+02   -0.12963E+02   -0.15679E-01 12392   0.181E+00    0.143E-01
DAV:   2    -0.129635602564E+02   -0.39260E-03   -0.82152E-04 16912   0.164E-01    0.873E-02
DAV:   3    -0.129636873777E+02   -0.12712E-03   -0.20839E-04 12744   0.756E-02    0.989E-03
DAV:   4    -0.129636870426E+02    0.33511E-06   -0.89920E-07 16848   0.509E-03    0.695E-03
DAV:   5    -0.129636865043E+02    0.53829E-06   -0.97451E-07 13344   0.444E-03
   1 F= -.12963687E+02 E0= -.12963687E+02  d E =-.137723E-17
  in kB     189.60805   189.93142   189.65205     0.00000     0.00000     0.00000
  external pressure =      189.73 kB  Pullay stress =        0.00 kB
